# Thermoelectric transport: K3RbV8Ag3AuO24, polymorph S731

The nominal charges in K3RbV8Ag3AuO24 are K +1, Rb +1, V +5, Ag +1, Au +1 and O -2.

Flat bands
The holes and the electrons of S731 have a mass over 30, so a band's Seebeck coefficient doesn't apply to them.

No power factor or zT
Neither is given for holes and electrons, since their scattering wasn't calculated.
